# A search for the first reaction for S4: Sr2HSN

Its self-consistent runs, the preliminary ones and those for corrections included. Energies and band edges depend on the cutoff and k-points, and different programs and functionals share no zero
| Program | Functional | Cutoff (eV) | Cell | Å³/atom | k-points | Energy (eV) | Pressure (GPa) | Largest force (eV/Å) |
| --- | --- | --- | --- | --- | --- | --- | --- | --- |
| VASP | r2scan+rvv10 (spin) | 500 | Sr1S1 | 27.654 | 10 | −32.35465 |  | 0.0000 |
| VASP | r2scan+rvv10 | 600 | Sr1S1 | 27.255 | 8 | −32.35205 | −0.009 | 0.0000 |
| VASP | r2scan+rvv10 | 600 | Sr1S1 | 27.255 | 20 | −32.35775 | −0.011 | 0.0000 |
| VASP | r2scan+rvv10 (spin) | 500 | Sr4H4N4 | 13.893 | 12 | −138.14850 |  | 0.1686 |
| VASP | r2scan+rvv10 | 600 | Sr4H4N4 | 13.649 | 10 | −138.18239 | −0.018 | 0.0148 |
| VASP | r2scan+rvv10 | 600 | Sr4H4N4 | 13.649 | 30 | −138.19137 | −0.021 | 0.0123 |
| VASP | r2scan+rvv10 (spin) | 500 | Sr1Ge2 | 25.297 | 14 | −48.24636 |  | 0.1243 |
| VASP | r2scan+rvv10 | 600 | Sr1Ge2 | 25.085 | 14 | −48.25068 | 0.014 | 0.0001 |
| VASP | r2scan+rvv10 | 600 | Sr1Ge2 | 25.085 | 38 | −48.22761 | −0.141 | 0.0170 |
| VASP | r2scan+rvv10 | 600 | Sr1Ge2 | 25.085 | 181 | −48.23092 | −0.130 | 0.0256 |
| VASP | r2scan+rvv10 (spin) | 500 | Sr8Ge8N16 | 14.170 | 7 | −433.23121 |  | 0.2085 |
| VASP | r2scan+rvv10 | 600 | Sr8Ge8N16 | 14.034 | 4 | −433.25301 | 0.007 | 0.0182 |
| VASP | r2scan+rvv10 | 600 | Sr8Ge8N16 | 14.034 | 17 | −433.28888 | −0.040 | 0.0178 |
| VASP | r2scan+rvv10 (spin) | 500 | Sr2H8N4 | 11.722 | 8 | −111.57019 |  | 0.1142 |
| VASP | r2scan+rvv10 | 600 | Sr2H8N4 | 11.521 | 5 | −111.62005 | 0.017 | 0.0044 |
| VASP | r2scan+rvv10 | 600 | Sr2H8N4 | 11.521 | 20 | −111.62368 | −0.123 | 0.0063 |
